# A search under pressure: LiScAlPbBr9

DFT here is VASP in r²SCAN+rVV10.

S1596 at 5 GPa, as DFT relaxed it:
Pm; a 5.752, b 3.700, c 14.827, α 90.0, β 100.3, γ 90.0
Li 1b 0.526 0.500 0.498
Sc 1a 0.635 0.000 0.712
Al 1a 0.439 0.000 0.287
Pb 1b 0.373 0.500 0.013
Br 1b 0.330 0.500 0.639
Br 1b 0.718 0.500 0.356
Br 1a 0.653 0.000 0.160
Br 1b 0.176 0.500 0.211
Br 1a 0.430 0.000 0.854
Br 1b 0.918 0.500 0.787
Br 1a 0.244 0.000 0.416
Br 1a 0.819 0.000 0.567
Br 1a 0.990 0.000 0.000
Li has 6 Br at 2.55–2.61 Å; Sc has 6 Br at 2.55–2.64 Å; Al has 6 Br at 2.39–2.54 Å; Pb has 7 Br at 2.86–3.34 Å.

VASP's OSZICAR for S1596 at 5 GPa, and the stress from its OUTCAR, to which the script adds a correction for the finite basis (the Pulay stress):
       N       E                     dE             d eps       ncg     rms          rms(c)
DAV:   1    -0.215887539138E+03   -0.21589E+03   -0.22081E+00  4528   0.110E+01    0.201E+00
DAV:   2    -0.215800855606E+03    0.86684E-01   -0.27615E-01  5240   0.537E+00    0.114E+00
DAV:   3    -0.215802447819E+03   -0.15922E-02   -0.51471E-02  5080   0.124E+00    0.819E-01
DAV:   4    -0.215804108252E+03   -0.16604E-02   -0.12147E-02  5328   0.759E-01    0.168E-01
DAV:   5    -0.215803992634E+03    0.11562E-03   -0.38449E-03  5064   0.425E-01    0.102E-01
DAV:   6    -0.215803931014E+03    0.61620E-04   -0.37032E-04  5320   0.130E-01    0.620E-02
DAV:   7    -0.215803930262E+03    0.75175E-06   -0.80226E-05  5192   0.693E-02    0.130E-02
DAV:   8    -0.215803929529E+03    0.73261E-06   -0.12143E-05  3656   0.233E-02
   1 F= -.21580393E+03 E0= -.21580393E+03  d E =-.500142E-62
  in kB      48.91223    48.59542    48.84272     0.00000     0.00000    -0.03297
  external pressure =       48.78 kB  Pullay stress =        0.00 kB

S1688 at 5 GPa, as DFT relaxed it:
Pm; a 5.788, b 3.715, c 14.670, α 90.0, β 99.8, γ 90.0
Li 1b 0.480 0.500 0.624
Sc 1a 0.376 0.000 0.406
Al 1a 0.091 0.000 0.833
Pb 1b 0.149 0.500 0.111
Br 1a 0.524 0.000 0.116
Br 1b 0.588 0.500 0.329
Br 1b 0.819 0.500 0.764
Br 1a 0.272 0.000 0.698
Br 1a 0.039 0.000 0.264
Br 1b 0.141 0.500 0.480
Br 1b 0.352 0.500 0.906
Br 1a 0.693 0.000 0.551
Br 1a 0.879 0.000 0.961
Li has 6 Br at 2.55–2.63 Å; Sc has 6 Br at 2.55–2.64 Å; Al has 6 Br at 2.39–2.53 Å; Pb has 7 Br at 2.85–3.41 Å.

VASP's OSZICAR for S1688 at 5 GPa, and the stress from its OUTCAR, to which the script adds a correction for the finite basis (the Pulay stress):
       N       E                     dE             d eps       ncg     rms          rms(c)
DAV:   1    -0.216581787958E+03   -0.21658E+03   -0.39649E+00  5232   0.182E+01    0.435E+00
DAV:   2    -0.215806803280E+03    0.77498E+00   -0.11160E+00  5176   0.202E+01    0.163E+00
DAV:   3    -0.215800347388E+03    0.64559E-02   -0.35253E-01  5208   0.321E+00    0.108E+00
DAV:   4    -0.215804615193E+03   -0.42678E-02   -0.14375E-01  5632   0.369E+00    0.691E-01
DAV:   5    -0.215787166529E+03    0.17449E-01   -0.35477E-02  5296   0.232E+00    0.227E-01
DAV:   6    -0.215787354605E+03   -0.18808E-03   -0.71042E-03  5064   0.363E-01    0.663E-02
DAV:   7    -0.215787379165E+03   -0.24560E-04   -0.57722E-04  5616   0.141E-01    0.380E-02
DAV:   8    -0.215787386928E+03   -0.77624E-05   -0.31393E-05  4656   0.325E-02    0.239E-02
DAV:   9    -0.215787383586E+03    0.33411E-05   -0.74993E-06  3464   0.301E-02
   1 F= -.21578738E+03 E0= -.21578738E+03  d E =-.744278E-30
  in kB      48.83912    48.50152    48.89568     0.00000     0.00000    -0.02862
  external pressure =       48.75 kB  Pullay stress =        0.00 kB

S952 at 5 GPa, as DFT relaxed it:
P1; a 6.367, b 6.976, c 14.598, α 96.0, β 101.7, γ 90.1
Li 0.332 0.287 0.293
Li 0.605 0.004 0.001
Sc 0.159 0.870 0.113
Sc 0.852 0.420 0.456
Al 0.385 0.608 0.581
Al 0.046 0.126 0.890
Pb 0.497 0.215 0.749
Pb 0.718 0.783 0.264
Br 0.293 0.595 0.728
Br 0.149 0.953 0.291
Br 0.072 0.050 0.727
Br 0.511 0.098 0.162
Br 0.243 0.819 0.943
Br 0.047 0.759 0.505
Br 0.568 0.903 0.600
Br 0.795 0.690 0.071
Br 0.741 0.447 0.622
Br 0.341 0.555 0.153
Br 0.877 0.427 0.866
Br 0.482 0.588 0.401
Br 0.394 0.298 0.939
Br 0.659 0.100 0.413
Br 0.222 0.276 0.520
Br 0.970 0.187 0.060
Br 0.725 0.907 0.852
Br 0.936 0.413 0.288
Li has 6 Br at 2.47–2.93 Å; Sc has 6 Br at 2.51–2.68 Å; Al has 5 or 6 Br at 2.33–2.62 Å; Pb has 7 Br at 2.89–3.20 Å.

VASP's OSZICAR for S952 at 5 GPa, and the stress from its OUTCAR, to which the script adds a correction for the finite basis (the Pulay stress):
       N       E                     dE             d eps       ncg     rms          rms(c)
DAV:   1    -0.431896986494E+03   -0.43190E+03   -0.45928E+00  7500   0.119E+01    0.279E+00
DAV:   2    -0.431751745133E+03    0.14524E+00   -0.47459E-01  8715   0.519E+00    0.165E+00
DAV:   3    -0.431758106993E+03   -0.63619E-02   -0.98452E-02  8085   0.114E+00    0.115E+00
DAV:   4    -0.431761585347E+03   -0.34784E-02   -0.17603E-02  8850   0.836E-01    0.161E-01
DAV:   5    -0.431760825170E+03    0.76018E-03   -0.46869E-03  8520   0.443E-01    0.135E-01
DAV:   6    -0.431760746641E+03    0.78529E-04   -0.64551E-04  8985   0.116E-01    0.613E-02
DAV:   7    -0.431760750080E+03   -0.34392E-05   -0.84685E-05  8490   0.450E-02    0.199E-02
DAV:   8    -0.431760754148E+03   -0.40676E-05   -0.86331E-06  4305   0.172E-02
   1 F= -.43176075E+03 E0= -.43176075E+03  d E =-.171594E-41
  in kB      48.70368    48.66447    48.67752     0.02641     0.04955     0.12109
  external pressure =       48.68 kB  Pullay stress =        0.00 kB

AlBr3 at 5 GPa, as DFT relaxed it:
C2/m; a 6.098, b 10.565, c 6.091, α 90.0, β 109.2, γ 90.0
Al 4h 0.000 0.833 0.500
Br 4i 0.238 0.000 0.750
Br 8j 0.748 0.671 0.254
Al has 6 Br at 2.45–2.46 Å.

VASP's OSZICAR for AlBr3 at 5 GPa, and the stress from its OUTCAR, to which the script adds a correction for the finite basis (the Pulay stress):
       N       E                     dE             d eps       ncg     rms          rms(c)
DAV:   1    -0.101387760634E+03   -0.10139E+03   -0.13830E+00  2728   0.668E+00    0.182E+00
DAV:   2    -0.101359910216E+03    0.27850E-01   -0.84126E-02  3160   0.134E+00    0.141E+00
DAV:   3    -0.101358606373E+03    0.13038E-02   -0.38878E-02  3248   0.797E-01    0.833E-01
DAV:   4    -0.101358668638E+03   -0.62265E-04   -0.38954E-03  3176   0.316E-01    0.828E-02
DAV:   5    -0.101358561309E+03    0.10733E-03   -0.41398E-04  3096   0.109E-01    0.253E-02
DAV:   6    -0.101358565493E+03   -0.41846E-05   -0.59168E-05  3456   0.331E-02    0.363E-02
DAV:   7    -0.101358562302E+03    0.31913E-05   -0.50093E-06  2576   0.102E-02    0.663E-03
DAV:   8    -0.101358563641E+03   -0.13393E-05   -0.59423E-07  2088   0.383E-03
   1 F= -.10135856E+03 E0= -.10135856E+03  d E =-.117924E-12
  in kB      49.91582    49.87497    49.74537    -0.00000     0.00000    -0.03452
  external pressure =       49.85 kB  Pullay stress =        0.00 kB

ScBr3 at 5 GPa, as DFT relaxed it:
R-3; a 6.346, b 6.346, c 17.413, α 90.0, β 90.0, γ 120.0
Sc 6c 0.333 0.667 0.333
Br 18f 0.667 0.001 0.247
Sc has 6 Br at 2.60 Å.

VASP's OSZICAR for ScBr3 at 5 GPa, and the stress from its OUTCAR, to which the script adds a correction for the finite basis (the Pulay stress):
       N       E                     dE             d eps       ncg     rms          rms(c)
DAV:   1    -0.120784838707E+03   -0.12078E+03   -0.17539E+00  6444   0.128E+01    0.115E+00
DAV:   2    -0.120740281783E+03    0.44557E-01   -0.12674E-01  6940   0.596E+00    0.347E-01
DAV:   3    -0.120741102341E+03   -0.82056E-03   -0.14153E-02  5604   0.755E-01    0.226E-01
DAV:   4    -0.120741576199E+03   -0.47386E-03   -0.50815E-03  6540   0.392E-01    0.691E-02
DAV:   5    -0.120741576757E+03   -0.55726E-06   -0.63728E-04  6292   0.257E-01    0.337E-02
DAV:   6    -0.120741577635E+03   -0.87836E-06   -0.72260E-05  6436   0.130E-01    0.696E-03
DAV:   7    -0.120741577168E+03    0.46723E-06   -0.45349E-06  3708   0.300E-02
   1 F= -.12074158E+03 E0= -.12074158E+03  d E =-.668089E-18
  in kB      47.53084    47.53084    47.49778     0.00000     0.00000     0.00000
  external pressure =       47.52 kB  Pullay stress =        0.00 kB

LiBr at 5 GPa, as DFT relaxed it:
Fm-3m; a 5.219, b 5.219, c 5.219, α 90.0, β 90.0, γ 90.0
Li 4b 0.500 0.000 0.000
Br 4a 0.000 0.000 0.000
Li has 6 Br at 2.61 Å.

VASP's OSZICAR for LiBr at 5 GPa, and the stress from its OUTCAR, to which the script adds a correction for the finite basis (the Pulay stress):
       N       E                     dE             d eps       ncg     rms          rms(c)
DAV:   1    -0.205460951840E+02   -0.20546E+02   -0.26013E-01  1856   0.188E+00    0.730E-01
DAV:   2    -0.205484358383E+02   -0.23407E-02   -0.74489E-03  2720   0.371E-01    0.508E-01
DAV:   3    -0.205508881554E+02   -0.24523E-02   -0.39544E-03  1936   0.390E-01    0.521E-02
DAV:   4    -0.205509092644E+02   -0.21109E-04   -0.15161E-05  2576   0.213E-02    0.358E-02
DAV:   5    -0.205509592912E+02   -0.50027E-04   -0.21665E-05  1984   0.298E-02    0.405E-03
DAV:   6    -0.205509607921E+02   -0.15008E-05   -0.48086E-07  2592   0.326E-03    0.259E-03
DAV:   7    -0.205509664497E+02   -0.56576E-05   -0.11726E-07  1984   0.208E-03    0.111E-03
DAV:   8    -0.205509644954E+02    0.19542E-05   -0.16662E-08  1344   0.749E-04    0.130E-04
DAV:   9    -0.205509647534E+02   -0.25794E-06   -0.64954E-10  1136   0.122E-04
   1 F= -.20550965E+02 E0= -.20550965E+02  d E =-.307628E-25
  in kB      48.72071    48.72071    48.72071    -0.00000     0.00000     0.00000
  external pressure =       48.72 kB  Pullay stress =        0.00 kB

PbBr2 at 5 GPa, as DFT relaxed it:
Pnma; a 7.593, b 4.601, c 9.198, α 90.0, β 90.0, γ 90.0
Pb 4c 0.738 0.250 0.892
Br 4c 0.527 0.250 0.171
Br 4c 0.355 0.750 0.429
Pb has 9 Br at 2.96–3.55 Å.

VASP's OSZICAR for PbBr2 at 5 GPa, and the stress from its OUTCAR, to which the script adds a correction for the finite basis (the Pulay stress):
       N       E                     dE             d eps       ncg     rms          rms(c)
DAV:   1    -0.338991648858E+03   -0.33899E+03   -0.21638E+00  2424   0.118E+01    0.112E+00
DAV:   2    -0.338953837538E+03    0.37811E-01   -0.16613E-01  3104   0.346E+00    0.584E-01
DAV:   3    -0.338943328135E+03    0.10509E-01   -0.88607E-02  2840   0.162E+00    0.210E-01
DAV:   4    -0.338942557632E+03    0.77050E-03   -0.91869E-03  2800   0.527E-01    0.129E-01
DAV:   5    -0.338942786004E+03   -0.22837E-03   -0.12531E-03  2816   0.308E-01    0.256E-02
DAV:   6    -0.338942792018E+03   -0.60145E-05   -0.10023E-04  2984   0.804E-02    0.971E-03
DAV:   7    -0.338942788203E+03    0.38149E-05   -0.85735E-06  1768   0.411E-02    0.441E-03
DAV:   8    -0.338942793899E+03   -0.56963E-05   -0.98189E-06  1576   0.175E-02    0.141E-03
DAV:   9    -0.338942793978E+03   -0.78080E-07   -0.17819E-06  1248   0.212E-02
   1 F= -.33894279E+03 E0= -.33894279E+03  d E =-.364592E-41
  in kB      49.69168    49.77774    49.94486     0.00000     0.00000     0.00000
  external pressure =       49.80 kB  Pullay stress =        0.00 kB
